# A search for the first reaction for F1-1: Na4Tl2Zn12Ag3Hg3Au36

Its self-consistent runs, the preliminary ones and those for corrections included. Energies and band edges depend on the cutoff and k-points, and different programs and functionals share no zero
| Program | Functional | Cutoff (eV) | Cell | Å³/atom | k-points | Energy (eV) | Pressure (GPa) | Largest force (eV/Å) |
| --- | --- | --- | --- | --- | --- | --- | --- | --- |
| VASP | r2scan+rvv10 (spin) | 500 | Zn1Au1 | 15.577 | 14 | −58.32017 |  | 0.0000 |
| VASP | r2scan+rvv10 | 600 | Zn1Au1 | 15.433 | 35 | −58.35325 | 0.051 | 0.0000 |
| VASP | r2scan+rvv10 (spin) | 500 | Zn1Au1 | 15.433 | 60 | −58.35395 |  | 0.0000 |
| VASP | r2scan+rvv10 | 500 | Zn1Au1 | 15.433 | 60 | −58.35395 |  | 0.0000 |
| VASP | r2scan+rvv10 | 600 | Zn1Au1 | 15.433 | 140 | −58.36257 | −0.174 | 0.0000 |
| VASP | r2scan+rvv10 (spin) | 500 | Zn4Au12 | 16.820 | 8 | −629.19982 |  | 0.0458 |
| VASP | r2scan+rvv10 | 600 | Zn4Au12 | 16.355 | 12 | −629.49944 | −0.130 | 0.0105 |
| VASP | r2scan+rvv10 (spin) | 500 | Zn4Au12 | 16.355 | 27 | −629.42991 |  | 0.0326 |
| VASP | r2scan+rvv10 | 500 | Zn4Au12 | 16.355 | 27 | −629.42991 |  | 0.0357 |
| VASP | r2scan+rvv10 | 600 | Zn4Au12 | 16.355 | 42 | −629.50328 | 0.212 | 0.0704 |
| VASP | r2scan+rvv10 (spin) | 500 | Tl1Hg3 | 27.363 | 8 | −198.65180 |  | 0.0000 |
| VASP | r2scan+rvv10 | 600 | Tl1Hg3 | 26.381 | 10 | −198.79467 | 0.054 | 0.0000 |
| VASP | r2scan+rvv10 (spin) | 500 | Tl1Hg3 | 26.381 | 19 | −198.78901 |  | 0.0000 |
| VASP | r2scan+rvv10 | 500 | Tl1Hg3 | 26.381 | 19 | −198.78901 |  | 0.0000 |
| VASP | r2scan+rvv10 | 600 | Tl1Hg3 | 26.381 | 56 | −198.81708 | −0.273 | 0.0000 |
| VASP | r2scan+rvv10 (spin) | 500 | Au2Zn1Ag1 | 16.673 | 16 | −126.71312 |  | 0.0466 |
| VASP | r2scan+rvv10 | 600 | Au2Zn1Ag1 | 16.256 | 18 | −126.76081 | −0.077 | 0.0013 |
| VASP | r2scan+rvv10 (spin) | 500 | Au2Zn1Ag1 | 16.256 | 50 | −126.73096 |  | 0.0316 |
| VASP | r2scan+rvv10 | 500 | Au2Zn1Ag1 | 16.256 | 50 | −126.73096 |  | 0.0259 |
| VASP | r2scan+rvv10 | 600 | Au2Zn1Ag1 | 16.256 | 165 | −126.76214 | −0.031 | 0.0093 |
| VASP | r2scan+rvv10 (spin) | 500 | Au8Hg1Na3 | 20.239 | 5 | −457.23284 |  | 0.1447 |
| VASP | r2scan+rvv10 | 600 | Au8Hg1Na3 | 19.809 | 8 | −457.14643 | 0.013 | 0.0211 |
| VASP | r2scan+rvv10 (spin) | 500 | Au8Hg1Na3 | 19.809 | 16 | −457.27569 |  | 0.1457 |
| VASP | r2scan+rvv10 | 500 | Au8Hg1Na3 | 19.809 | 16 | −457.27568 |  | 0.1450 |
| VASP | r2scan+rvv10 | 600 | Au8Hg1Na3 | 19.809 | 28 | −457.25711 | −0.215 | 0.1474 |
| VASP | r2scan+rvv10 (spin) | 500 | Na3Tl1Au8 | 20.520 | 5 | −460.97585 |  | 0.1210 |
| VASP | r2scan+rvv10 | 600 | Na3Tl1Au8 | 20.190 | 8 | −460.97087 | −0.014 | 0.0070 |
| VASP | r2scan+rvv10 (spin) | 500 | Na3Tl1Au8 | 20.190 | 16 | −461.01485 |  | 0.2136 |
| VASP | r2scan+rvv10 | 500 | Na3Tl1Au8 | 20.190 | 16 | −461.01484 |  | 0.2131 |
| VASP | r2scan+rvv10 | 600 | Na3Tl1Au8 | 20.190 | 28 | −460.99208 | −0.276 | 0.2528 |
| VASP | r2scan+rvv10 | 600 | Na3Tl1Au8 | 20.055 | 28 | −461.06790 | 0.045 | 0.0168 |
| VASP | r2scan+rvv10 (spin) | 500 | Na2Au4 | 20.309 | 8 | −206.28670 |  | 0.0000 |
| VASP | r2scan+rvv10 | 600 | Na2Au4 | 19.809 | 8 | −206.32498 | 0.049 | 0.0000 |
| VASP | r2scan+rvv10 (spin) | 500 | Na2Au4 | 19.809 | 16 | −206.42751 |  | 0.0000 |
| VASP | r2scan+rvv10 | 500 | Na2Au4 | 19.809 | 16 | −206.42750 |  | 0.0000 |
| VASP | r2scan+rvv10 | 600 | Na2Au4 | 19.809 | 20 | −206.40251 | −0.011 | 0.0000 |
| VASP | r2scan+rvv10 (spin) | 500 | Au2Tl2 | 24.145 | 20 | −204.35172 |  | 0.1104 |
| VASP | r2scan+rvv10 | 600 | Au2Tl2 | 23.017 | 28 | −204.34654 | 0.014 | 0.0062 |
| VASP | r2scan+rvv10 (spin) | 500 | Au2Tl2 | 23.017 | 84 | −204.21382 |  | 0.1192 |
| VASP | r2scan+rvv10 | 500 | Au2Tl2 | 23.017 | 84 | −204.21381 |  | 0.1165 |
| VASP | r2scan+rvv10 | 600 | Au2Tl2 | 23.017 | 342 | −204.23861 | 0.277 | 0.0859 |
| VASP | r2scan+rvv10 (spin) | 500 | Ag1Au1 | 17.604 | 24 | −68.32530 |  | 0.0000 |
| VASP | r2scan+rvv10 | 600 | Ag1Au1 | 17.096 | 60 | −68.33997 | −0.061 | 0.0000 |
| VASP | r2scan+rvv10 (spin) | 500 | Ag1Au1 | 17.096 | 120 | −68.32110 |  | 0.0000 |
| VASP | r2scan+rvv10 | 500 | Ag1Au1 | 17.096 | 120 | −68.32110 |  | 0.0000 |
| VASP | r2scan+rvv10 | 600 | Ag1Au1 | 17.096 | 275 | −68.34628 | −0.111 | 0.0000 |
| VASP | r2scan+rvv10 (spin) | 500 | Zn2O2 | 11.788 | 21 | −35.15906 |  | 0.0176 |
| VASP | r2scan+rvv10 | 600 | Zn2O2 | 11.757 | 10 | −35.15202 | −0.087 | 0.0009 |
| VASP | r2scan+rvv10 | 600 | Zn2O2 | 11.757 | 48 | −35.15797 | −0.015 | 0.0007 |
| VASP | r2scan+rvv10 (spin) | 500 | Zn8Au24 | 16.818 | 6 | −1258.71088 |  | 0.0884 |
| VASP | r2scan+rvv10 | 600 | Zn8Au24 | 16.375 | 6 | −1259.00347 | 0.009 | 0.0092 |
| VASP | r2scan+rvv10 (spin) | 500 | Zn8Au24 | 16.375 | 10 | −1259.09262 |  | 0.0616 |
| VASP | r2scan+rvv10 | 500 | Zn8Au24 | 16.375 | 10 | −1259.09263 |  | 0.0634 |
| VASP | r2scan+rvv10 | 600 | Zn8Au24 | 16.375 | 18 | −1259.03930 | 0.037 | 0.0325 |
| VASP | r2scan+rvv10 (spin) | 500 | Hg10Tl2 | 27.509 | 8 | −592.47629 |  | 0.0950 |
| VASP | r2scan+rvv10 | 600 | Hg10Tl2 | 25.748 | 12 | −592.23804 | 0.053 | 0.0171 |
| VASP | r2scan+rvv10 | 600 | Hg10Tl2 | 25.415 | 10 | −592.83770 | −0.056 | 0.0096 |
| VASP | r2scan+rvv10 (spin) | 500 | Hg10Tl2 | 25.415 | 24 | −592.24160 |  | 0.0396 |
| VASP | r2scan+rvv10 | 500 | Hg10Tl2 | 25.415 | 24 | −592.24159 |  | 0.0395 |
| VASP | r2scan+rvv10 | 600 | Hg10Tl2 | 25.415 | 36 | −592.29709 | 0.648 | 0.0475 |
| VASP | r2scan+rvv10 | 600 | Hg10Tl2 | 25.792 | 36 | −592.49073 | 0.061 | 0.0046 |
| VASP | r2scan+rvv10 (spin) | 500 | Na1Au4Hg1 | 20.189 | 8 | −250.66280 |  | 0.0317 |
| VASP | r2scan+rvv10 | 600 | Na1Au4Hg1 | 19.729 | 8 | −250.70614 | 0.009 | 0.0065 |
| VASP | r2scan+rvv10 (spin) | 500 | Na1Au4Hg1 | 19.729 | 16 | −250.85307 |  | 0.0839 |
| VASP | r2scan+rvv10 | 500 | Na1Au4Hg1 | 19.729 | 16 | −250.85307 |  | 0.0850 |
| VASP | r2scan+rvv10 | 600 | Na1Au4Hg1 | 19.729 | 20 | −250.89558 | −0.246 | 0.0808 |
| VASP | r2scan+rvv10 (spin) | 500 | Na1Tl1Au4 | 20.816 | 8 | −254.58607 |  | 0.0845 |
| VASP | r2scan+rvv10 | 600 | Na1Tl1Au4 | 20.453 | 8 | −254.61597 | 0.058 | 0.0092 |
| VASP | r2scan+rvv10 (spin) | 500 | Na1Tl1Au4 | 20.453 | 16 | −254.63112 |  | 0.0478 |
| VASP | r2scan+rvv10 | 500 | Na1Tl1Au4 | 20.453 | 16 | −254.63111 |  | 0.0500 |
| VASP | r2scan+rvv10 | 600 | Na1Tl1Au4 | 20.453 | 20 | −254.65794 | −0.441 | 0.0741 |
| VASP | r2scan+rvv10 (spin) | 500 | Ag4Au6 | 17.627 | 8 | −371.96449 |  | 0.0350 |
| VASP | r2scan+rvv10 | 600 | Ag4Au6 | 17.082 | 12 | −372.35796 | 0.161 | 0.0030 |
| VASP | r2scan+rvv10 (spin) | 500 | Ag4Au6 | 17.082 | 28 | −372.26657 |  | 0.0187 |
| VASP | r2scan+rvv10 | 500 | Ag4Au6 | 17.082 | 28 | −372.26657 |  | 0.0211 |
| VASP | r2scan+rvv10 | 600 | Ag4Au6 | 17.082 | 44 | −372.32102 | 0.357 | 0.0327 |
| VASP | r2scan+rvv10 (spin) | 500 | Au2Tl6 | 27.401 | 11 | −414.38655 |  | 0.1940 |
| VASP | r2scan+rvv10 | 600 | Au2Tl6 | 26.396 | 15 | −414.83175 | −0.023 | 0.0094 |
| VASP | r2scan+rvv10 | 600 | Au2Tl6 | 26.396 | 52 | −414.67992 | 0.277 | 0.0635 |
| VASP | r2scan+rvv10 | 600 | Au2Tl6 | 26.418 | 52 | −414.74492 | −0.029 | 0.0060 |
| VASP | r2scan+rvv10 (spin) | 500 | Tl2Hg4Au2 | 24.692 | 15 | −399.08031 |  | 0.0841 |
| VASP | r2scan+rvv10 | 600 | Tl2Hg4Au2 | 23.742 | 17 | −399.30824 | 0.020 | 0.0079 |
| VASP | r2scan+rvv10 (spin) | 500 | Tl2Hg4Au2 | 23.742 | 44 | −399.11838 |  | 0.0522 |
| VASP | r2scan+rvv10 | 500 | Tl2Hg4Au2 | 23.742 | 44 | −399.11838 |  | 0.0509 |
| VASP | r2scan+rvv10 | 600 | Tl2Hg4Au2 | 23.742 | 84 | −399.15411 | 0.517 | 0.0647 |
